# The linear electro-optic effect: Sr4Cu8Si5Se3O24, polymorph S12

The nominal charges in Sr4Cu8Si5Se3O24 are Sr +2, Cu +1, Si +4, Se +4 and O -2.

The modes are from r²SCAN+rVV10, and the response to a field from r²SCAN, in our DFT code.

A field changes the inverse of ε∞ by r times the field, which is the linear electro-optic effect. In a field too fast for the crystal to change its shape, r has two parts. The electrons' is −4d/n⁴ along a principal axis, from the second-harmonic tensor d that was calculated with the piezoelectricity. In pm/V, with the light's pairs xx, yy, zz, yz, xz and xy as rows and the field along x, y and z as columns, it is:

```
-0.634  -0.381  -0.603
-0.473   0.106  -0.798
 0.010   0.611  -1.221
 0.387  -0.861   0.563
-0.618   0.413  -0.005
-0.372  -0.514   0.401
```

The ions' part comes from modes that both carry a dipole p and have a Raman tensor R. A field E moves the mode by p·E/ω², which changes ε∞ by 4πR/V times that. The dipoles and tensors are those calculated for the infrared and Raman spectra. Each mode gives the following to r₃₃, the largest entry of the whole, and to its own largest entry, in pm/V:

| cm⁻¹ | Symmetry | Size of p (e/√amu) | Size of R (Å²/√amu) | To r₃₃ | Its largest |
| --- | --- | --- | --- | --- | --- |
| 48.7 | A | 0.0313 | 0.507 | -0.1742 | 0.1742 |
| 54.8 | A | 0.1167 | 0.431 | -0.1523 | 0.3584 |
| 57.4 | A | 0.1798 | 0.714 | 0.1402 | 1.0252 |
| 63.2 | A | 0.1136 | 0.445 | 0.0014 | 0.3599 |
| 66.7 | A | 0.0752 | 0.380 | -0.0586 | 0.1455 |
| 68.3 | A | 0.1023 | 0.409 | -0.1948 | 0.2397 |
| 69.4 | A | 0.1696 | 0.796 | -0.4622 | 0.5434 |
| 73.9 | A | 0.1616 | 0.444 | -0.1738 | 0.4222 |
| 75.4 | A | 0.0643 | 0.830 | -0.1499 | 0.2235 |
| 75.6 | A | 0.1195 | 0.717 | -0.1978 | 0.2553 |
| 78.1 | A | 0.2099 | 0.451 | 0.2324 | 0.2848 |
| 81.8 | A | 0.0799 | 0.597 | 0.0447 | 0.1143 |
| 84.3 | A | 0.0582 | 0.473 | -0.0047 | 0.1123 |
| 89.3 | A | 0.1365 | 0.871 | -0.0055 | 0.2037 |
| 90.2 | A | 0.0689 | 0.636 | -0.1146 | 0.1146 |
| 94.5 | A | 0.1487 | 0.477 | 0.0104 | 0.1553 |
| 97.0 | A | 0.0708 | 0.490 | -0.0552 | 0.0696 |
| 97.6 | A | 0.0924 | 0.682 | 0.0083 | 0.2319 |
| 99.5 | A | 0.0861 | 0.978 | 0.0017 | 0.2311 |
| 101.6 | A | 0.0379 | 0.616 | 0.0016 | 0.0420 |
| 105.0 | A | 0.1188 | 0.423 | 0.0203 | 0.0889 |
| 108.4 | A | 0.1173 | 0.382 | -0.0523 | 0.0861 |
| 111.7 | A | 0.2362 | 0.718 | 0.1715 | 0.2012 |
| 113.3 | A | 0.1356 | 1.154 | -0.0889 | 0.3047 |
| 116.0 | A | 0.1575 | 0.621 | -0.1370 | 0.1443 |
| 119.6 | A | 0.1269 | 0.297 | 0.0031 | 0.0465 |
| 121.3 | A | 0.1549 | 0.617 | 0.1749 | 0.1749 |
| 124.3 | A | 0.1695 | 0.533 | 0.0396 | 0.1620 |
| 127.4 | A | 0.0557 | 0.446 | -0.0267 | 0.0328 |
| 130.0 | A | 0.1424 | 0.720 | 0.0278 | 0.1471 |
| 132.4 | A | 0.1959 | 0.628 | 0.0178 | 0.0879 |
| 134.6 | A | 0.1598 | 0.766 | 0.0347 | 0.2347 |
| 139.0 | A | 0.2234 | 0.798 | 0.0222 | 0.3053 |
| 141.4 | A | 0.2206 | 0.496 | -0.0852 | 0.1389 |
| 143.0 | A | 0.1058 | 1.005 | -0.0035 | 0.0950 |
| 145.5 | A | 0.2786 | 0.815 | -0.0057 | 0.2559 |
| 149.6 | A | 0.0595 | 0.692 | -0.0028 | 0.0445 |
| 155.3 | A | 0.4202 | 0.910 | 0.0323 | 0.3123 |
| 158.3 | A | 0.4970 | 0.550 | -0.0451 | 0.2377 |
| 160.8 | A | 0.2028 | 0.473 | -0.0176 | 0.0539 |
| 162.2 | A | 0.1491 | 0.377 | 0.0294 | 0.0294 |
| 164.8 | A | 0.2118 | 1.177 | 0.1645 | 0.1978 |
| 171.4 | A | 0.3190 | 1.010 | 0.0206 | 0.1835 |
| 172.4 | A | 0.2333 | 0.708 | -0.0188 | 0.1927 |
| 176.4 | A | 0.2584 | 0.762 | -0.0045 | 0.2251 |
| 181.2 | A | 0.2510 | 0.502 | 0.0089 | 0.0962 |
| 183.3 | A | 0.2317 | 0.974 | -0.0011 | 0.1633 |
| 185.9 | A | 0.3115 | 0.680 | -0.0669 | 0.1399 |
| 192.9 | A | 0.3695 | 0.698 | -0.1028 | 0.1609 |
| 198.3 | A | 0.2060 | 0.541 | -0.0031 | 0.0874 |
| 202.9 | A | 0.2524 | 1.117 | 0.0761 | 0.1384 |
| 208.5 | A | 0.2342 | 0.728 | -0.0359 | 0.0953 |
| 213.7 | A | 0.1043 | 0.503 | -0.0009 | 0.0173 |
| 220.4 | A | 0.2184 | 1.033 | -0.0004 | 0.0743 |
| 224.3 | A | 0.3740 | 0.963 | 0.0197 | 0.1454 |
| 230.6 | A | 0.1397 | 1.296 | 0.0892 | 0.0892 |
| 237.3 | A | 0.2822 | 1.026 | 0.1175 | 0.1175 |
| 249.6 | A | 0.1706 | 1.722 | -0.0715 | 0.0759 |
| 251.5 | A | 0.0697 | 1.372 | -0.0192 | 0.0214 |
| 258.9 | A | 0.2951 | 0.776 | 0.0047 | 0.0942 |
| 270.8 | A | 0.1910 | 0.417 | 0.0027 | 0.0231 |
| 281.8 | A | 0.0998 | 0.670 | 0.0209 | 0.0209 |
| 288.9 | A | 0.1837 | 1.299 | -0.0294 | 0.0802 |
| 290.1 | A | 0.2186 | 0.863 | 0.0058 | 0.0428 |
| 292.5 | A | 0.1313 | 0.787 | -0.0136 | 0.0199 |
| 304.8 | A | 0.4409 | 0.544 | 0.0195 | 0.0524 |
| 306.7 | A | 0.1200 | 1.296 | -0.0341 | 0.0477 |
| 321.8 | A | 0.1360 | 1.548 | 0.0133 | 0.0437 |
| 329.5 | A | 0.2351 | 0.666 | 0.0050 | 0.0228 |
| 331.6 | A | 0.2488 | 1.089 | 0.0405 | 0.0488 |
| 343.9 | A | 0.2105 | 1.372 | 0.0021 | 0.0535 |
| 350.2 | A | 0.2531 | 1.294 | -0.0500 | 0.0500 |
| 361.7 | A | 0.3149 | 1.790 | 0.0800 | 0.1007 |
| 370.9 | A | 0.5577 | 2.339 | 0.0038 | 0.2520 |
| 374.8 | A | 0.3385 | 1.507 | 0.0422 | 0.0702 |
| 377.3 | A | 0.1214 | 1.920 | 0.0237 | 0.0386 |
| 381.1 | A | 0.2232 | 1.571 | 0.0013 | 0.0727 |
| 405.9 | A | 0.1928 | 0.632 | 0.0052 | 0.0147 |
| 412.0 | A | 0.5122 | 2.391 | -0.0851 | 0.1261 |
| 415.6 | A | 0.5597 | 0.765 | -0.0047 | 0.0445 |
| 424.1 | A | 0.1748 | 1.134 | -0.0015 | 0.0215 |
| 429.5 | A | 0.5618 | 1.332 | -0.0189 | 0.1022 |
| 435.1 | A | 0.2605 | 1.538 | -0.0113 | 0.0350 |
| 441.8 | A | 0.5560 | 1.031 | 0.0340 | 0.0727 |
| 447.6 | A | 0.2414 | 3.527 | -0.0599 | 0.0599 |
| 454.0 | A | 0.4740 | 0.381 | 0.0001 | 0.0330 |
| 465.8 | A | 0.5152 | 0.995 | 0.0167 | 0.0427 |
| 477.8 | A | 0.4084 | 0.470 | -0.0057 | 0.0138 |
| 482.9 | A | 0.1410 | 1.175 | 0.0063 | 0.0133 |
| 496.5 | A | 0.5510 | 3.523 | 0.0559 | 0.1347 |
| 499.3 | A | 0.1243 | 4.089 | 0.0379 | 0.0491 |
| 510.4 | A | 0.3109 | 6.031 | 0.1038 | 0.1204 |
| 518.5 | A | 0.6585 | 2.166 | 0.0343 | 0.0887 |
| 523.5 | A | 0.0558 | 2.062 | 0.0081 | 0.0088 |
| 536.4 | A | 0.1522 | 1.595 | -0.0129 | 0.0231 |
| 540.4 | A | 0.6273 | 1.968 | 0.0232 | 0.0888 |
| 548.4 | A | 0.3415 | 1.592 | -0.0063 | 0.0494 |
| 575.0 | A | 0.4350 | 0.735 | 0.0053 | 0.0202 |
| 578.6 | A | 0.8468 | 0.559 | -0.0130 | 0.0410 |
| 584.6 | A | 0.4375 | 0.947 | 0.0036 | 0.0299 |
| 618.2 | A | 0.4170 | 4.033 | -0.0394 | 0.1240 |
| 638.9 | A | 0.5374 | 5.106 | -0.0071 | 0.2204 |
| 656.4 | A | 0.6706 | 4.514 | 0.0151 | 0.1441 |
| 672.5 | A | 0.4912 | 1.650 | -0.0037 | 0.0426 |
| 682.1 | A | 0.7539 | 2.669 | 0.0183 | 0.1114 |
| 686.0 | A | 0.3102 | 1.961 | 0.0019 | 0.0272 |
| 692.1 | A | 0.5215 | 3.984 | -0.0502 | 0.0716 |
| 699.4 | A | 0.9010 | 10.281 | 0.2782 | 0.4269 |
| 715.2 | A | 0.5504 | 3.658 | -0.0007 | 0.0868 |
| 723.4 | A | 0.4234 | 1.555 | -0.0087 | 0.0310 |
| 756.6 | A | 0.5451 | 4.827 | 0.1197 | 0.1197 |
| 767.9 | A | 0.7093 | 6.323 | 0.0005 | 0.1451 |
| 773.2 | A | 0.4452 | 12.122 | -0.0435 | 0.2084 |
| 792.1 | A | 0.4949 | 10.509 | -0.1023 | 0.2071 |
| 838.5 | A | 0.7517 | 1.417 | 0.0017 | 0.0305 |
| 858.5 | A | 0.8573 | 2.779 | -0.0429 | 0.0590 |
| 873.2 | A | 0.5149 | 2.952 | 0.0193 | 0.0438 |
| 901.2 | A | 0.7983 | 1.139 | 0.0028 | 0.0247 |
| 905.4 | A | 0.8537 | 1.176 | -0.0095 | 0.0368 |
| 933.4 | A | 0.9529 | 0.834 | -0.0009 | 0.0235 |
| 953.1 | A | 0.9030 | 0.677 | 0.0049 | 0.0182 |
| 958.0 | A | 0.6795 | 0.882 | -0.0100 | 0.0118 |
| 981.6 | A | 0.9513 | 1.022 | 0.0007 | 0.0234 |
| 1002.7 | A | 0.4507 | 1.258 | 0.0003 | 0.0091 |
| 1027.3 | A | 0.8113 | 1.701 | -0.0096 | 0.0315 |
| 1033.1 | A | 0.5658 | 1.753 | 0.0148 | 0.0186 |
| 1055.0 | A | 0.8402 | 2.135 | 0.0297 | 0.0297 |
| 1068.0 | A | 1.1053 | 0.918 | -0.0190 | 0.0190 |
| 1102.3 | A | 1.0079 | 0.906 | 0.0008 | 0.0135 |

Together with the electrons' part, the tensor at zero strain is:

```
 0.569  -0.145  -0.598
 0.158   0.835  -1.553
-1.155   0.291  -1.829
 0.462  -0.569   0.926
-0.708   0.335  -0.232
-0.121  -0.650   0.891
```

So r₃₃ is -1.221 from the electrons plus -0.608 from the ions, or -1.829 pm/V. The estimate for d gives an error under 0.001, an error of 0.332 Å² in each atom's Raman slopes 0.207, the tests of the frequencies 0.001 and the error of ε∞ 0.000, which is 0.207 in quadrature. A slow field also strains the crystal, which adds a part that isn't included. The light's frequency is taken as zero.

The error bars are numerical, and rounded up. They leave out the functional's own error, which is usually the larger, and all effects of temperature.
